# A comparison of methods: Ta4Se3O19 (part 2 of 2)

The nominal charges in Ta4Se3O19 are Ta +5, Se +6 and O -2.

VASP's OUTCAR for polymorph S28, relaxed in r2SCAN+D3(BJ)
  FREE ENERGIE OF THE ION-ELECTRON SYSTEM (eV)
  ---------------------------------------------------
  free  energy   TOTEN  =      -825.77011053 eV
  energy  without entropy=     -825.77011053  energy(sigma->0) =     -825.77011053
 Edisp (eV)   -3.74446
  in kB      -2.59061    -3.18276    -3.36690     0.00300     0.13788    -0.18705
  external pressure =       -3.05 kB  Pullay stress =        0.00 kB
 VOLUME and BASIS-vectors are now :
 -----------------------------------------------------------------------------
  energy-cutoff  :      600.00
  volume of cell :      743.96
      direct lattice vectors                 reciprocal lattice vectors
     7.548149152  0.000473038 -0.001126964     0.132482815  0.001580123  0.000702959
    -0.116631832  9.773699606  0.011480510    -0.000005603  0.102308975  0.005414234
    -0.047140078 -0.533638748 10.083748237     0.000014813 -0.000116304  0.099163388
  length of vectors
     7.548149251  9.774402221 10.097968657     0.132494102  0.102452137  0.099163457

VASP's OUTCAR for polymorph S28, relaxed in r2SCAN+D4
  FREE ENERGIE OF THE ION-ELECTRON SYSTEM (eV)
  ---------------------------------------------------
  free  energy   TOTEN  =      -825.25434461 eV
  energy  without entropy=     -825.25434461  energy(sigma->0) =     -825.25434461
  Edisp (eV):   -3.21973
  in kB      -1.70778    -1.93246    -2.06672    -0.00700     0.08553     0.05855
  external pressure =       -1.90 kB  Pullay stress =        0.00 kB
 VOLUME and BASIS-vectors are now :
 -----------------------------------------------------------------------------
  energy-cutoff  :      600.00
  volume of cell :      745.06
      direct lattice vectors                 reciprocal lattice vectors
     7.547611320  0.000440991 -0.004216092     0.132492578  0.001578898  0.000754625
    -0.116664922  9.779414769  0.021919105    -0.000003013  0.102243691  0.005300595
    -0.051250418 -0.523252353 10.093035746     0.000055352 -0.000221384  0.099067022
  length of vectors
     7.547612511  9.780135192 10.106720051     0.132504135  0.102380998  0.099067285

VASP's OUTCAR for polymorph S28, relaxed in r2SCAN+rVV10
  FREE ENERGIE OF THE ION-ELECTRON SYSTEM (eV)
  ---------------------------------------------------
  free  energy   TOTEN  =      -809.89884697 eV
  energy  without entropy=     -809.89884697  energy(sigma->0) =     -809.89884697
  in kB      -1.86555    -2.12030    -2.28737     0.08385    -0.01597     0.10128
  external pressure =       -2.09 kB  Pullay stress =        0.00 kB
 VOLUME and BASIS-vectors are now :
 -----------------------------------------------------------------------------
  energy-cutoff  :      600.00
  volume of cell :      738.65
      direct lattice vectors                 reciprocal lattice vectors
     7.540094598  0.001927777  0.006351904     0.132623246  0.001629806  0.000792457
    -0.119575604  9.751022914 -0.042619892    -0.000030528  0.102575294  0.005107779
    -0.053893247 -0.500387040 10.048535769    -0.000083964  0.000434033  0.099538150
  length of vectors
     7.540097520  9.751849192 10.061131287     0.132635628  0.102702392  0.099539132

VASP's OUTCAR for polymorph S38, relaxed in r2SCAN+D3(BJ)
  FREE ENERGIE OF THE ION-ELECTRON SYSTEM (eV)
  ---------------------------------------------------
  free  energy   TOTEN  =      -412.81193496 eV
  energy  without entropy=     -412.81193496  energy(sigma->0) =     -412.81193496
 Edisp (eV)   -1.83366
  in kB      -2.37187    -2.22408    -2.23113     0.00970     0.00116     0.01685
  external pressure =       -2.28 kB  Pullay stress =        0.00 kB
 VOLUME and BASIS-vectors are now :
 -----------------------------------------------------------------------------
  energy-cutoff  :      600.00
  volume of cell :      380.49
      direct lattice vectors                 reciprocal lattice vectors
     5.387558180 -0.005907533  0.003644521     0.185619800 -0.025246241 -0.051204910
     1.130973482  8.315731718 -0.000193275     0.000133395  0.120235804 -0.002298487
     2.364606230  0.159733637  8.493034346    -0.000079650  0.000013570  0.117765469
  length of vectors
     5.387562651  8.392287832  8.817511546     0.194200993  0.120257846  0.117765497

VASP's OUTCAR for polymorph S38, relaxed in r2SCAN+D4
  FREE ENERGIE OF THE ION-ELECTRON SYSTEM (eV)
  ---------------------------------------------------
  free  energy   TOTEN  =      -412.55820960 eV
  energy  without entropy=     -412.55820960  energy(sigma->0) =     -412.55820960
  Edisp (eV):   -1.57549
  in kB      -1.71596    -1.45693    -1.52627    -0.05749     0.01761    -0.01700
  external pressure =       -1.57 kB  Pullay stress =        0.00 kB
 VOLUME and BASIS-vectors are now :
 -----------------------------------------------------------------------------
  energy-cutoff  :      600.00
  volume of cell :      381.42
      direct lattice vectors                 reciprocal lattice vectors
     5.385950333 -0.013693343  0.004789646     0.185650443 -0.024928121 -0.051238968
     1.118681080  8.335206765 -0.001901059     0.000306934  0.119931317 -0.002269896
     2.365474304  0.154734924  8.495372229    -0.000104600  0.000040892  0.117739526
  length of vectors
     5.385969870  8.409941901  8.819907079     0.194198172  0.119953188  0.117739580

VASP's OUTCAR for polymorph S38, relaxed in r2SCAN+rVV10
  FREE ENERGIE OF THE ION-ELECTRON SYSTEM (eV)
  ---------------------------------------------------
  free  energy   TOTEN  =      -404.90159544 eV
  energy  without entropy=     -404.90159544  energy(sigma->0) =     -404.90159544
  in kB      -1.71030    -1.44835    -1.63585     0.08434    -0.02318    -0.04000
  external pressure =       -1.60 kB  Pullay stress =        0.00 kB
 VOLUME and BASIS-vectors are now :
 -----------------------------------------------------------------------------
  energy-cutoff  :      600.00
  volume of cell :      377.47
      direct lattice vectors                 reciprocal lattice vectors
     5.381376982  0.015882761  0.006719518     0.185963368 -0.025001918 -0.050880031
     1.114339494  8.264433084  0.011785574    -0.000354577  0.121051326 -0.002160732
     2.345276898  0.158484523  8.493964449    -0.000146622 -0.000148183  0.117773904
  length of vectors
     5.381404616  8.339229317  8.813221495     0.194412571  0.121071128  0.117774089

VASP's OUTCAR for polymorph S6, relaxed in r2SCAN+D3(BJ)
  FREE ENERGIE OF THE ION-ELECTRON SYSTEM (eV)
  ---------------------------------------------------
  free  energy   TOTEN  =      -412.78224668 eV
  energy  without entropy=     -412.78224668  energy(sigma->0) =     -412.78224668
 Edisp (eV)   -1.83264
  in kB      -1.68447    -1.53492    -1.63560    -0.01119    -0.21706     0.02128
  external pressure =       -1.62 kB  Pullay stress =        0.00 kB
 VOLUME and BASIS-vectors are now :
 -----------------------------------------------------------------------------
  energy-cutoff  :      600.00
  volume of cell :      378.21
      direct lattice vectors                 reciprocal lattice vectors
     6.967726812 -0.002518899  0.003625864     0.143537793 -0.013586475 -0.045878316
     0.746112735  7.897136371 -0.004334806     0.000077436  0.126587453 -0.060866043
     2.509259733  3.302913960  6.872498269    -0.000075680  0.000087013  0.145493308
  length of vectors
     6.967728211  7.932305205  8.027257158     0.151302710  0.140460188  0.145493354

VASP's OUTCAR for polymorph S6, relaxed in r2SCAN+D4
  FREE ENERGIE OF THE ION-ELECTRON SYSTEM (eV)
  ---------------------------------------------------
  free  energy   TOTEN  =      -412.54674252 eV
  energy  without entropy=     -412.54674252  energy(sigma->0) =     -412.54674252
  Edisp (eV):   -1.59340
  in kB      -1.75757    -1.68820    -1.68038    -0.02873    -0.15294    -0.01113
  external pressure =       -1.71 kB  Pullay stress =        0.00 kB
 VOLUME and BASIS-vectors are now :
 -----------------------------------------------------------------------------
  energy-cutoff  :      600.00
  volume of cell :      379.06
      direct lattice vectors                 reciprocal lattice vectors
     6.970811445 -0.005607041  0.002978434     0.143464051 -0.013495686 -0.045835269
     0.742949601  7.906484187 -0.002549743     0.000127713  0.126446839 -0.060860757
     2.508267166  3.307473850  6.877008631    -0.000062087  0.000052727  0.145409348
  length of vectors
     6.970814336  7.941314300  8.032685426     0.151211571  0.140331220  0.145409370

VASP's OUTCAR for polymorph S6, relaxed in r2SCAN+rVV10
  FREE ENERGIE OF THE ION-ELECTRON SYSTEM (eV)
  ---------------------------------------------------
  free  energy   TOTEN  =      -404.81806960 eV
  energy  without entropy=     -404.81806960  energy(sigma->0) =     -404.81806960
  in kB      -2.20608    -2.11933    -2.13156     0.03106    -0.01954    -0.01911
  external pressure =       -2.15 kB  Pullay stress =        0.00 kB
 VOLUME and BASIS-vectors are now :
 -----------------------------------------------------------------------------
  energy-cutoff  :      600.00
  volume of cell :      376.85
      direct lattice vectors                 reciprocal lattice vectors
     6.963216330  0.016572788  0.020795337     0.143779212 -0.013416535 -0.045366182
     0.729783880  7.881727420 -0.018024841    -0.000118551  0.126746497 -0.061314215
     2.476872079  3.324195866  6.866866770    -0.000435726  0.000373327  0.145603266
  length of vectors
     6.963267104  7.915461865  8.021161555     0.151362332  0.140798158  0.145604396

VASP's OUTCAR for Ta2O5, relaxed in r2SCAN+D3(BJ)
  FREE ENERGIE OF THE ION-ELECTRON SYSTEM (eV)
  ---------------------------------------------------
  free  energy   TOTEN  =      -309.23081462 eV
  energy  without entropy=     -309.23081462  energy(sigma->0) =     -309.23081462
 Edisp (eV)   -1.37761
  in kB      -2.52704    -2.16163    -2.47438     0.00000    -0.00000     0.11869
  external pressure =       -2.39 kB  Pullay stress =        0.00 kB
 VOLUME and BASIS-vectors are now :
 -----------------------------------------------------------------------------
  energy-cutoff  :      600.00
  volume of cell :      166.00
      direct lattice vectors                 reciprocal lattice vectors
     0.000000000  4.849081068  0.000000000     0.078090106  0.206224641  0.019808245
    -1.356202933  0.000000000  5.346562985    -0.000279522 -0.000000000  0.186965143
     6.400432517 -2.424540534  0.009568955     0.156180213 -0.000000000  0.039616491
  length of vectors
     4.849081068  5.515888156  6.844269484     0.221402425  0.186965352  0.161126426

VASP's OUTCAR for Ta2O5, relaxed in r2SCAN+D4
  FREE ENERGIE OF THE ION-ELECTRON SYSTEM (eV)
  ---------------------------------------------------
  free  energy   TOTEN  =      -308.82819989 eV
  energy  without entropy=     -308.82819989  energy(sigma->0) =     -308.82819989
  Edisp (eV):   -0.97131
  in kB      -2.68639    -2.09219    -2.46452     0.00000    -0.00000     0.22794
  external pressure =       -2.41 kB  Pullay stress =        0.00 kB
 VOLUME and BASIS-vectors are now :
 -----------------------------------------------------------------------------
  energy-cutoff  :      600.00
  volume of cell :      166.52
      direct lattice vectors                 reciprocal lattice vectors
     0.000000000  4.853342995  0.000000000     0.078010329  0.206043546  0.019699995
    -1.351842347  0.000000000  5.353182362    -0.000467806 -0.000000000  0.186686635
     6.405354348 -2.426671498  0.016050753     0.156020658 -0.000000000  0.039399990
  length of vectors
     4.853342995  5.521235290  6.849639152     0.221195940  0.186687221  0.160918628

VASP's OUTCAR for Ta2O5, relaxed in r2SCAN+rVV10
  FREE ENERGIE OF THE ION-ELECTRON SYSTEM (eV)
  ---------------------------------------------------
  free  energy   TOTEN  =      -304.39544316 eV
  energy  without entropy=     -304.39544316  energy(sigma->0) =     -304.39544316
  in kB      -2.27002    -2.07105    -2.12646    -0.00000    -0.00000    -0.02431
  external pressure =       -2.16 kB  Pullay stress =        0.00 kB
 VOLUME and BASIS-vectors are now :
 -----------------------------------------------------------------------------
  energy-cutoff  :      600.00
  volume of cell :      165.49
      direct lattice vectors                 reciprocal lattice vectors
     0.000000000  4.844655505  0.000000000     0.078131497  0.206413025  0.020042956
    -1.369343421  0.000000000  5.337977779    -0.000201164 -0.000000000  0.187285257
     6.397704991 -2.422327753  0.006871798     0.156262994 -0.000000000  0.040085911
  length of vectors
     4.844655505  5.510817378  6.840931816     0.221613601  0.187285365  0.161322669

VASP's OUTCAR for Ta2Se2O9, relaxed in r2SCAN+D3(BJ)
  FREE ENERGIE OF THE ION-ELECTRON SYSTEM (eV)
  ---------------------------------------------------
  free  energy   TOTEN  =      -850.09381219 eV
  energy  without entropy=     -850.09381219  energy(sigma->0) =     -850.09381219
 Edisp (eV)   -4.11915
  in kB      -2.51605    -2.28620    -2.42045     0.00000     0.00000    -0.06362
  external pressure =       -2.41 kB  Pullay stress =        0.00 kB
 VOLUME and BASIS-vectors are now :
 -----------------------------------------------------------------------------
  energy-cutoff  :      600.00
  volume of cell :      744.44
      direct lattice vectors                 reciprocal lattice vectors
     7.164656442  0.000000000  0.001134402     0.139568817 -0.000000000  0.032949140
     0.000000000  7.426559588  0.000000000    -0.000000000  0.134651852  0.000000000
    -3.302842398 -0.000000000 13.990465263    -0.000011317  0.000000000  0.071474580
  length of vectors
     7.164656532  7.426559588 14.375043867     0.143405371  0.134651852  0.071474580

VASP's OUTCAR for Ta2Se2O9, relaxed in r2SCAN+D4
  FREE ENERGIE OF THE ION-ELECTRON SYSTEM (eV)
  ---------------------------------------------------
  free  energy   TOTEN  =      -849.52864786 eV
  energy  without entropy=     -849.52864786  energy(sigma->0) =     -849.52864786
  Edisp (eV):   -3.54568
  in kB      -2.57367    -2.22463    -2.47902     0.00000     0.00000    -0.07946
  external pressure =       -2.43 kB  Pullay stress =        0.00 kB
 VOLUME and BASIS-vectors are now :
 -----------------------------------------------------------------------------
  energy-cutoff  :      600.00
  volume of cell :      746.15
      direct lattice vectors                 reciprocal lattice vectors
     7.169850872  0.000000000  0.001995852     0.139463753 -0.000000000  0.032913667
     0.000000000  7.433939705  0.000000000    -0.000000000  0.134518175  0.000000000
    -3.303553667 -0.000000000 13.998014715    -0.000019885  0.000000000  0.071434009
  length of vectors
     7.169851150  7.433939705 14.382554807     0.143294968  0.134518175  0.071434012

VASP's OUTCAR for Ta2Se2O9, relaxed in r2SCAN+rVV10
  FREE ENERGIE OF THE ION-ELECTRON SYSTEM (eV)
  ---------------------------------------------------
  free  energy   TOTEN  =      -834.16111549 eV
  energy  without entropy=     -834.16111549  energy(sigma->0) =     -834.16111549
  in kB      -1.92571    -2.02752    -1.70782     0.00000     0.00000     0.09587
  external pressure =       -1.89 kB  Pullay stress =        0.00 kB
 VOLUME and BASIS-vectors are now :
 -----------------------------------------------------------------------------
  energy-cutoff  :      600.00
  volume of cell :      740.68
      direct lattice vectors                 reciprocal lattice vectors
     7.147826702 -0.000000000 -0.000323311     0.139904157 -0.000000000  0.032989543
     0.000000000  7.411925241  0.000000000     0.000000000  0.134917713  0.000000000
    -3.296665638  0.000000000 13.980709916     0.000003235 -0.000000000  0.071527889
  length of vectors
     7.147826709  7.411925241 14.364130816     0.143741027  0.134917713  0.071527889

VASP's OUTCAR for O, relaxed in r2SCAN+D3(BJ)
  FREE ENERGIE OF THE ION-ELECTRON SYSTEM (eV)
  ---------------------------------------------------
  free  energy   TOTEN  =       -12.11892802 eV
  energy  without entropy=      -12.11892802  energy(sigma->0) =      -12.11892802
 Edisp (eV)   -0.04248
  in kB      -1.98000    -1.98000    -2.33944    -0.00000    -0.00000    -0.00000
  external pressure =       -2.10 kB  Pullay stress =        0.00 kB
 VOLUME and BASIS-vectors are now :
 -----------------------------------------------------------------------------
  energy-cutoff  :      600.00
  volume of cell :       37.39
      direct lattice vectors                 reciprocal lattice vectors
    -3.402767089 -0.000000000 -0.000000000    -0.293878474 -0.169670816  0.178790810
     1.701383544 -2.946882742 -0.000000000     0.000000000 -0.339341632  0.089395405
     1.701383544  0.982294247  3.728752421    -0.000000000 -0.000000000  0.268186215
  length of vectors
     3.402767089  3.402767089  4.214641452     0.383560813  0.350919196  0.268186215

VASP's OUTCAR for O, relaxed in r2SCAN+D4
  FREE ENERGIE OF THE ION-ELECTRON SYSTEM (eV)
  ---------------------------------------------------
  free  energy   TOTEN  =       -12.12017075 eV
  energy  without entropy=      -12.12017075  energy(sigma->0) =      -12.12017075
  Edisp (eV):   -0.04361
  in kB      -1.95805    -1.95805    -2.36247    -0.00000    -0.00000    -0.00000
  external pressure =       -2.09 kB  Pullay stress =        0.00 kB
 VOLUME and BASIS-vectors are now :
 -----------------------------------------------------------------------------
  energy-cutoff  :      600.00
  volume of cell :       37.47
      direct lattice vectors                 reciprocal lattice vectors
    -3.405621331 -0.000000000 -0.000000000    -0.293632175 -0.169528616  0.178701180
     1.702810666 -2.949354588 -0.000000000     0.000000000 -0.339057231  0.089350590
     1.702810666  0.983118196  3.730622624    -0.000000000 -0.000000000  0.268051771
  length of vectors
     3.405621331  3.405621331  4.217064229     0.383267423  0.350632762  0.268051771

VASP's OUTCAR for O, relaxed in r2SCAN+rVV10
  FREE ENERGIE OF THE ION-ELECTRON SYSTEM (eV)
  ---------------------------------------------------
  free  energy   TOTEN  =       -11.62575488 eV
  energy  without entropy=      -11.62575488  energy(sigma->0) =      -11.62575488
  in kB      -3.13216    -3.13216    -3.31631     0.00000    -0.00000     0.00000
  external pressure =       -3.19 kB  Pullay stress =        0.00 kB
 VOLUME and BASIS-vectors are now :
 -----------------------------------------------------------------------------
  energy-cutoff  :      600.00
  volume of cell :       34.00
      direct lattice vectors                 reciprocal lattice vectors
    -3.270310416 -0.000000000  0.000000000    -0.305781370 -0.176542956  0.181603436
     1.635155208 -2.832171898 -0.000000000     0.000000000 -0.353085913  0.090801718
     1.635155208  0.944057299  3.671002487     0.000000000 -0.000000000  0.272405155
  length of vectors
     3.270310416  3.270310416  4.128103196     0.397050966  0.364574566  0.272405155

VASP's OUTCAR for O2 gas, relaxed in r2SCAN+D3(BJ)
  FREE ENERGIE OF THE ION-ELECTRON SYSTEM (eV)
  ---------------------------------------------------
  free  energy   TOTEN  =       -12.04109698 eV
  energy  without entropy=      -12.04109698  energy(sigma->0) =      -12.04109698
 Edisp (eV)   -0.00177
  in kB      -0.03931    -0.03340    -0.06119    -0.00003    -0.00231     0.00131
  external pressure =       -0.04 kB  Pullay stress =        0.00 kB
 VOLUME and BASIS-vectors are now :
 -----------------------------------------------------------------------------
  energy-cutoff  :      600.00
  volume of cell :     1634.34
      direct lattice vectors                 reciprocal lattice vectors
    11.284980000 -0.000000000 -0.000000000     0.088613360 -0.000000000 -0.000000000
     0.000000000 11.338940000  0.000000000     0.000000000  0.088191665 -0.000000000
     0.000000000  0.000000000 12.772320000    -0.000000000 -0.000000000  0.078294311
  length of vectors
    11.284980000 11.338940000 12.772320000     0.088613360  0.088191665  0.078294311

VASP's OUTCAR for O2 gas, relaxed in r2SCAN+D4
  FREE ENERGIE OF THE ION-ELECTRON SYSTEM (eV)
  ---------------------------------------------------
  free  energy   TOTEN  =       -12.04110728 eV
  energy  without entropy=      -12.04110728  energy(sigma->0) =      -12.04110728
  Edisp (eV):   -0.00178
  in kB      -0.03931    -0.03340    -0.06123    -0.00003    -0.00231     0.00130
  external pressure =       -0.04 kB  Pullay stress =        0.00 kB
 VOLUME and BASIS-vectors are now :
 -----------------------------------------------------------------------------
  energy-cutoff  :      600.00
  volume of cell :     1634.34
      direct lattice vectors                 reciprocal lattice vectors
    11.284980000 -0.000000000 -0.000000000     0.088613360 -0.000000000 -0.000000000
     0.000000000 11.338940000  0.000000000     0.000000000  0.088191665 -0.000000000
     0.000000000  0.000000000 12.772320000    -0.000000000 -0.000000000  0.078294311
  length of vectors
    11.284980000 11.338940000 12.772320000     0.088613360  0.088191665  0.078294311

VASP's OUTCAR for O2 gas, relaxed in r2SCAN+rVV10
  FREE ENERGIE OF THE ION-ELECTRON SYSTEM (eV)
  ---------------------------------------------------
  free  energy   TOTEN  =       -11.51832637 eV
  energy  without entropy=      -11.51832637  energy(sigma->0) =      -11.51832637
  in kB      -0.04023    -0.03436    -0.06085    -0.00006    -0.00222     0.00106
  external pressure =       -0.05 kB  Pullay stress =        0.00 kB
 VOLUME and BASIS-vectors are now :
 -----------------------------------------------------------------------------
  energy-cutoff  :      600.00
  volume of cell :     1634.34
      direct lattice vectors                 reciprocal lattice vectors
    11.284980000 -0.000000000 -0.000000000     0.088613360 -0.000000000 -0.000000000
     0.000000000 11.338940000  0.000000000     0.000000000  0.088191665 -0.000000000
     0.000000000  0.000000000 12.772320000     0.000000000 -0.000000000  0.078294311
  length of vectors
    11.284980000 11.338940000 12.772320000     0.088613360  0.088191665  0.078294311

VASP's OUTCAR for SeO2 gas, relaxed in r2SCAN+D3(BJ)
  FREE ENERGIE OF THE ION-ELECTRON SYSTEM (eV)
  ---------------------------------------------------
  free  energy   TOTEN  =       -27.31605844 eV
  energy  without entropy=      -27.31605844  energy(sigma->0) =      -27.31605844
 Edisp (eV)   -0.01006
  in kB      -0.03242    -0.03175    -0.04860    -0.00251    -0.01012    -0.00921
  external pressure =       -0.04 kB  Pullay stress =        0.00 kB
 VOLUME and BASIS-vectors are now :
 -----------------------------------------------------------------------------
  energy-cutoff  :      600.00
  volume of cell :     2122.99
      direct lattice vectors                 reciprocal lattice vectors
    12.695640000 -0.000000000 -0.000000000     0.078767199 -0.000000000 -0.000000000
     0.000000000 12.916250000  0.000000000     0.000000000  0.077421852 -0.000000000
     0.000000000  0.000000000 12.946640000     0.000000000 -0.000000000  0.077240118
  length of vectors
    12.695640000 12.916250000 12.946640000     0.078767199  0.077421852  0.077240118

VASP's OUTCAR for SeO2 gas, relaxed in r2SCAN+D4
  FREE ENERGIE OF THE ION-ELECTRON SYSTEM (eV)
  ---------------------------------------------------
  free  energy   TOTEN  =       -27.31687275 eV
  energy  without entropy=      -27.31687275  energy(sigma->0) =      -27.31687275
  Edisp (eV):   -0.01088
  in kB      -0.03278    -0.03215    -0.04906    -0.00276    -0.01030    -0.00920
  external pressure =       -0.04 kB  Pullay stress =        0.00 kB
 VOLUME and BASIS-vectors are now :
 -----------------------------------------------------------------------------
  energy-cutoff  :      600.00
  volume of cell :     2122.99
      direct lattice vectors                 reciprocal lattice vectors
    12.695640000 -0.000000000 -0.000000000     0.078767199 -0.000000000 -0.000000000
     0.000000000 12.916250000  0.000000000     0.000000000  0.077421852 -0.000000000
     0.000000000  0.000000000 12.946640000     0.000000000 -0.000000000  0.077240118
  length of vectors
    12.695640000 12.916250000 12.946640000     0.078767199  0.077421852  0.077240118

VASP's OUTCAR for SeO2 gas, relaxed in r2SCAN+rVV10
  FREE ENERGIE OF THE ION-ELECTRON SYSTEM (eV)
  ---------------------------------------------------
  free  energy   TOTEN  =       -26.50322650 eV
  energy  without entropy=      -26.50322650  energy(sigma->0) =      -26.50322650
  in kB      -0.03378    -0.03550    -0.05028    -0.00520    -0.01324    -0.01163
  external pressure =       -0.04 kB  Pullay stress =        0.00 kB
 VOLUME and BASIS-vectors are now :
 -----------------------------------------------------------------------------
  energy-cutoff  :      600.00
  volume of cell :     2122.99
      direct lattice vectors                 reciprocal lattice vectors
    12.695640000  0.000000000  0.000000000     0.078767199 -0.000000000 -0.000000000
     0.000000000 12.916250000 -0.000000000    -0.000000000  0.077421852  0.000000000
     0.000000000 -0.000000000 12.946640000    -0.000000000  0.000000000  0.077240118
  length of vectors
    12.695640000 12.916250000 12.946640000     0.078767199  0.077421852  0.077240118
